# The insertion of one atom for S1: LiSn2Pd2Cl9

Its self-consistent runs, the preliminary ones and those for corrections included. Energies and band edges depend on the cutoff and k-points, and different programs and functionals share no zero
| Program | Functional | Cutoff (eV) | Cell | Å³/atom | k-points | Energy (eV) | Pressure (GPa) | Largest force (eV/Å) |
| --- | --- | --- | --- | --- | --- | --- | --- | --- |
| VASP | r2scan+rvv10 | 600 | Li1Pd2Sn2Cl9H1 | 25.849 | 7 | −164.31734 | 0.464 | 0.6824 |
| VASP | r2scan+rvv10 (spin) | 600 | Li1Pd2Sn2Cl9H1 | 25.849 | 7 | −164.43358 | 0.578 | 0.6652 |
| VASP | r2scan+rvv10 (spin) | 600 | Li1Pd2Sn2Cl9H1 | 24.225 | 7 | −164.75202 | 0.002 | 0.0123 |
| VASP | r2scan+rvv10 | 600 | Li1Pd2Sn2Cl9H1 | 25.594 | 7 | −164.27886 | 0.763 | 2.9288 |
| VASP | r2scan+rvv10 (spin) | 600 | Li1Pd2Sn2Cl9H1 | 25.594 | 7 | −164.43175 | 0.875 | 2.9323 |
| VASP | r2scan+rvv10 (spin) | 600 | Li1Pd2Sn2Cl9H1 | 24.185 | 7 | −164.82481 | −0.018 | 0.0244 |
| VASP | r2scan+rvv10 (spin) | 600 | Li1Pd2Sn2Cl9H1 | 24.161 | 7 | −164.82524 | −0.005 | 0.0106 |
| VASP | r2scan+rvv10 (spin) | 600 | Li1Pd2Sn2Cl9H1 | 24.155 | 7 | −164.82506 | −0.010 | 0.0211 |
| VASP | r2scan+rvv10 (spin) | 600 | Li1Pd2Sn2Cl9H1 | 24.093 | 7 | −164.82505 | 0.017 | 0.0124 |
| VASP | r2scan+rvv10 (spin) | 600 | Li1Pd2Sn2Cl9H1 | 24.093 | 18 | −164.82355 | 0.098 | 0.0124 |
| VASP | r2scan+rvv10 | 600 | Li1Pd2Sn2Cl9 | 26.310 | 7 | −161.87603 | 0.008 | 0.0152 |
| VASP | r2scan+rvv10 | 600 | Li1Pd2Sn2Cl9 | 26.310 | 18 | −161.87546 | 0.053 | 0.0153 |
| VASP | r2scan+rvv10 (spin) | 600 | Li1Pd2Sn2Cl9 | 26.306 | 7 | −161.87061 | 0.042 | 0.0811 |
| VASP | r2scan+rvv10 (spin) | 600 | Li1Pd2Sn2Cl9 | 26.268 | 7 | −161.87591 | 0.001 | 0.0204 |
| VASP | r2scan+rvv10 (spin) | 600 | Li1Pd2Sn2Cl9 | 26.203 | 7 | −161.87580 | 0.014 | 0.0128 |
| VASP | r2scan+rvv10 | 600 | Li1Pd2Sn2Cl9 | 26.268 | 18 | −161.87531 | 0.088 | 0.0209 |
